# Searches of neighbouring compositions: Ca2GaBr3O10

DFT here is VASP in r²SCAN+rVV10. “The potential” is a learned interatomic potential.

CaBr2O, as DFT relaxed it:
P-1; a 3.974, b 6.915, c 7.590, α 72.9, β 79.8, γ 89.4
Ca 2i 0.266 0.726 0.471
Br 2i 0.234 0.297 0.880
Br 2i 0.317 0.164 0.279
O 2i 0.805 0.619 0.373
Ca has 11 neighbours at 2.30–3.97 Å (uncounted ones from 3.60); Br has 2 or 3 neighbours at 1.87–3.07 Å (uncounted ones from 2.98, among them Br); O has 4 neighbours at 1.87–2.33 Å. Ca's count includes Ca–Ca contacts, which aren't bonds.

The relaxation of CaBr2O on the coarser k-mesh, printed by the script:
step   energy/eV  volume/Å³  force/(eV/Å)  pressure/GPa  cycles
   1  -101.09842    198.833         0.303        -0.012      11
   2   -101.1062    194.875           0.3         0.463      11
   3  -101.12169    195.635        0.0757         0.016      11
   4  -101.12359    196.249         0.055         0.002      11
   5  -101.12573    196.233        0.0181        -0.006      10
   6  -101.12598    196.055        0.0133        -0.009      11

VASP's OSZICAR for CaBr2O, on the final 6×4×3 k-mesh:
       N       E                     dE             d eps       ncg     rms          rms(c)
DAV:   1    -0.101137345378E+03   -0.10114E+03   -0.14839E+00  4988   0.117E+01    0.119E+00
DAV:   2    -0.101130918990E+03    0.64264E-02   -0.97789E-02  5208   0.279E+00    0.616E-01
DAV:   3    -0.101128041186E+03    0.28778E-02   -0.15581E-02  5636   0.951E-01    0.659E-01
DAV:   4    -0.101128074180E+03   -0.32994E-04   -0.13574E-03  5200   0.370E-01    0.243E-01
DAV:   5    -0.101127838187E+03    0.23599E-03   -0.13636E-03  5724   0.274E-01    0.860E-02
DAV:   6    -0.101127860385E+03   -0.22197E-04   -0.23088E-04  4952   0.117E-01    0.397E-02
DAV:   7    -0.101127865290E+03   -0.49053E-05   -0.28015E-05  5784   0.592E-02    0.148E-02
DAV:   8    -0.101127863604E+03    0.16856E-05   -0.41615E-06  3120   0.211E-02
   1 F= -.10112786E+03 E0= -.10112786E+03  d E =-.511992E-30

Ca2GaBrO3, as DFT relaxed it:
R32; a 6.747, b 6.747, c 26.994, α 90.0, β 90.0, γ 120.0
Ca 18f 0.333 0.999 0.080
Ga 9e 0.617 0.950 0.167
Br 3a 0.000 0.000 0.000
Br 6c 0.333 0.667 0.001
O 18f 0.334 0.320 0.100
O 9e 0.610 0.667 0.167
Ca has 4 O at 2.23–2.37 Å; Ga has 4 O at 1.84–1.89 Å.

The relaxation of Ca2GaBrO3 on the coarser k-mesh, printed by the script:
step   energy/eV  volume/Å³  force/(eV/Å)  pressure/GPa  cycles
   1  -250.83517     358.16        0.2092         0.039      21
   2  -250.83332    351.043         0.215           1.2      14
   3  -250.85811    354.706        0.0234        -0.048      15

VASP's OSZICAR for Ca2GaBrO3, on the final 4×4×3 k-mesh:
       N       E                     dE             d eps       ncg     rms          rms(c)
DAV:   1    -0.250894554897E+03   -0.25089E+03   -0.49094E+00  5440   0.155E+01    0.284E+00
DAV:   2    -0.250865336487E+03    0.29218E-01   -0.66905E-01  6336   0.721E+00    0.263E+00
DAV:   3    -0.250870696249E+03   -0.53598E-02   -0.13202E-01  7304   0.183E+00    0.300E+00
DAV:   4    -0.250873834248E+03   -0.31380E-02   -0.25425E-02  7768   0.803E-01    0.301E+00
DAV:   5    -0.250875695856E+03   -0.18616E-02   -0.46214E-03  7008   0.388E-01    0.451E+00
DAV:   6    -0.250868223445E+03    0.74724E-02   -0.53993E-02  6536   0.118E+00    0.338E-01
DAV:   7    -0.250868905720E+03   -0.68227E-03   -0.74581E-03  7152   0.432E-01    0.584E-01
DAV:   8    -0.250868978772E+03   -0.73052E-04   -0.99032E-04  7296   0.158E-01    0.718E-01
DAV:   9    -0.250868984048E+03   -0.52759E-05   -0.24415E-04  7112   0.750E-02    0.765E-01
DAV:  10    -0.250868859568E+03    0.12448E-03   -0.37273E-04  6448   0.116E-01    0.691E-01
DAV:  11    -0.250868761710E+03    0.97858E-04   -0.10587E-03  6800   0.223E-01    0.611E-01
DAV:  12    -0.250868274623E+03    0.48709E-03   -0.21059E-04  6536   0.113E-01    0.256E-01
DAV:  13    -0.250868107854E+03    0.16677E-03   -0.97827E-05  6208   0.514E-02    0.142E-01
DAV:  14    -0.250868147626E+03   -0.39772E-04   -0.10169E-05  4072   0.241E-02    0.134E-01
DAV:  15    -0.250868088290E+03    0.59336E-04   -0.53809E-05  5824   0.547E-02    0.766E-02
DAV:  16    -0.250868092536E+03   -0.42461E-05   -0.15823E-05  4272   0.247E-02
   1 F= -.25086809E+03 E0= -.25086809E+03  d E =-.746771E-21

Ca3GaBr3O3, as DFT relaxed it:
P21/m; a 9.391, b 4.105, c 11.593, α 90.0, β 105.2, γ 90.0
Ca 2e 0.128 0.750 0.893
Ca 2e 0.755 0.750 0.328
Ca 2e 0.284 0.750 0.411
Ga 2e 0.022 0.250 0.419
Br 2e 0.109 0.750 0.148
Br 2e 0.509 0.250 0.342
Br 2e 0.662 0.750 0.061
O 2e 0.978 0.250 0.571
O 2e 0.774 0.750 0.536
O 2e 0.857 0.250 0.291
Ca has 8 to 14 neighbours at 2.18–3.76 Å (uncounted ones from 3.52); Ga has 10 neighbours at 1.84–3.22 Å (uncounted ones from 2.89, among them Ga); Br has 3 to 5 neighbours at 2.80–3.19 Å; O has 4 or 5 neighbours at 1.84–2.53 Å. The counts include contacts between metal atoms, which aren't bonds.

The relaxation of Ca3GaBr3O3 on the coarser k-mesh, printed by the script:
step   energy/eV  volume/Å³  force/(eV/Å)  pressure/GPa  cycles
   1  -256.62989    432.943        0.1706         0.096      17
   2  -256.62018    424.334         0.186         0.765      14
   3     -256.64    431.088        0.0362             0      12
   4  -256.64027    431.321        0.0088        -0.019      19

VASP's OSZICAR for Ca3GaBr3O3, on the final 6×3×2 k-mesh:
       N       E                     dE             d eps       ncg     rms          rms(c)
DAV:   1    -0.256737877585E+03   -0.25674E+03   -0.53341E+00  5176   0.149E+01    0.319E+00
DAV:   2    -0.256671192255E+03    0.66685E-01   -0.81484E-01  5520   0.656E+00    0.219E+00
DAV:   3    -0.256660006721E+03    0.11186E-01   -0.13644E-01  6024   0.179E+00    0.246E+00
DAV:   4    -0.256656420939E+03    0.35858E-02   -0.42847E-02  6808   0.124E+00    0.193E+00
DAV:   5    -0.256647547636E+03    0.88733E-02   -0.21071E-02  6232   0.801E-01    0.817E-01
DAV:   6    -0.256644913123E+03    0.26345E-02   -0.16490E-02  6312   0.664E-01    0.490E-01
DAV:   7    -0.256644928800E+03   -0.15678E-04   -0.25303E-03  6016   0.258E-01    0.485E-01
DAV:   8    -0.256644629405E+03    0.29939E-03   -0.60008E-04  6560   0.103E-01    0.481E-01
DAV:   9    -0.256644220665E+03    0.40874E-03   -0.25006E-04  5720   0.846E-02    0.262E-01
DAV:  10    -0.256643645648E+03    0.57502E-03   -0.65834E-04  5760   0.177E-01    0.162E-01
DAV:  11    -0.256643794911E+03   -0.14926E-03   -0.31861E-04  5480   0.804E-02    0.624E-02
DAV:  12    -0.256643869325E+03   -0.74414E-04   -0.11212E-04  5232   0.774E-02    0.653E-02
DAV:  13    -0.256643934585E+03   -0.65260E-04   -0.12850E-04  5256   0.621E-02    0.132E-01
DAV:  14    -0.256643872096E+03    0.62489E-04   -0.18083E-05  3688   0.330E-02    0.709E-02
DAV:  15    -0.256643829259E+03    0.42837E-04   -0.27022E-05  4416   0.260E-02    0.279E-02
DAV:  16    -0.256643809766E+03    0.19493E-04   -0.28369E-06  3088   0.117E-02    0.613E-03
DAV:  17    -0.256643797922E+03    0.11845E-04   -0.13810E-06  3072   0.103E-02    0.857E-03
DAV:  18    -0.256643797322E+03    0.59951E-06   -0.85367E-07  3072   0.705E-03
   1 F= -.25664380E+03 E0= -.25664380E+03  d E =-.194206E-11

CaBr2O6, as DFT relaxed it:
P1; a 4.190, b 7.272, c 13.296, α 86.8, β 88.3, γ 89.6
Ca 0.786 0.254 0.003
Ca 0.291 0.753 0.004
Br 0.294 0.433 0.885
Br 0.275 0.076 0.122
Br 0.801 0.932 0.885
Br 0.782 0.574 0.122
O 0.615 0.680 0.671
O 0.391 0.785 0.676
O 0.165 0.521 0.520
O 0.909 0.487 0.487
O 0.542 0.779 0.348
O 0.268 0.755 0.326
O 0.806 0.253 0.681
O 0.531 0.228 0.660
O 0.915 0.963 0.515
O 0.159 0.045 0.492
O 0.680 0.223 0.331
O 0.456 0.328 0.336
O–O contacts of 1.21 Å.

The relaxation of CaBr2O6 on the coarser k-mesh, printed by the script:
step   energy/eV  volume/Å³  force/(eV/Å)  pressure/GPa  cycles
   1  -159.16027    420.603         0.165         0.006      25
   2  -159.16721    412.233        0.1934         0.166      14
   3  -159.17503    406.119        0.0453         0.034      15
   4  -159.17679    406.227        0.0541        -0.049      12
   5  -159.17847    405.513        0.2458        -0.183      16
   6  -159.17985    405.203        0.2104        -0.157      12
   7  -159.18314    406.387        0.1382        -0.065      16
   8   -159.1838    405.793        0.3215        -0.148      12
   9  -159.18526    405.139        0.1269         0.046      11
  10  -159.18623    405.343        0.0533        -0.054      10
  11  -159.18638    403.675        0.1292        -0.095      15
  12  -159.18689    404.203        0.0532        -0.059      13
  13  -159.18712    406.122        0.1054         0.021      16
  14  -159.18768    405.422        0.0554        -0.015      12
  15  -159.18726    403.756        0.1194        -0.056      15
  16  -159.18795     404.54        0.0604        -0.042      12
  17  -159.18448    408.998        0.2889         0.069      17
  18   -159.1884    405.667        0.0679        -0.019      15
  19  -159.18866    405.579        0.0762        -0.035      12
  20  -159.18829    403.316        0.2185        -0.049      15
  21  -159.18802    403.756        0.2958         0.033      12
  22  -159.18897    404.057        0.1162        -0.059      10
  23  -159.18917    404.371        0.0252        -0.026       9
  24  -159.18926    404.353         0.019        -0.019      13

VASP's OSZICAR for CaBr2O6, on the final 6×3×2 k-mesh:
       N       E                     dE             d eps       ncg     rms          rms(c)
DAV:   1     0.155814624003E+04    0.15581E+04   -0.56120E+04  6640   0.150E+03
DAV:   2     0.521298912652E+02   -0.15060E+04   -0.14438E+04 10440   0.628E+02
DAV:   3    -0.183480973305E+03   -0.23561E+03   -0.22624E+03 10944   0.244E+02
DAV:   4    -0.200647524518E+03   -0.17167E+02   -0.15300E+02 11272   0.891E+01
DAV:   5    -0.201751440730E+03   -0.11039E+01   -0.10938E+01 10928   0.164E+01
DAV:   6    -0.201848031647E+03   -0.96591E-01   -0.96165E-01 11832   0.555E+00    0.220E+01
DAV:   7    -0.159985581783E+03    0.41862E+02   -0.96864E+00  9504   0.243E+01    0.155E+01
DAV:   8    -0.159052551156E+03    0.93303E+00   -0.68163E+00 10200   0.152E+01    0.103E+01
DAV:   9    -0.158960054219E+03    0.92497E-01   -0.11291E+00 11072   0.612E+00    0.822E+00
DAV:  10    -0.159230979825E+03   -0.27093E+00   -0.48415E-01  9776   0.483E+00    0.249E+00
DAV:  11    -0.159241851581E+03   -0.10872E-01   -0.62726E-02 11032   0.158E+00    0.833E-01
DAV:  12    -0.159223097088E+03    0.18754E-01   -0.34168E-02 10472   0.126E+00    0.297E-01
DAV:  13    -0.159216496559E+03    0.66005E-02   -0.63224E-03 10288   0.462E-01    0.166E-01
DAV:  14    -0.159200034871E+03    0.16462E-01   -0.12313E-02 10128   0.679E-01    0.214E-01
DAV:  15    -0.159191305255E+03    0.87296E-02   -0.12489E-02  9976   0.570E-01    0.146E-01
DAV:  16    -0.159189532640E+03    0.17726E-02   -0.46746E-03 10384   0.377E-01    0.809E-02
DAV:  17    -0.159189526080E+03    0.65595E-05   -0.75639E-04 10824   0.171E-01    0.605E-02
DAV:  18    -0.159189638827E+03   -0.11275E-03   -0.22242E-04 10384   0.115E-01    0.337E-02
DAV:  19    -0.159189682808E+03   -0.43981E-04   -0.95655E-05 10208   0.544E-02    0.192E-02
DAV:  20    -0.159189698328E+03   -0.15520E-04   -0.16297E-05  6984   0.343E-02    0.116E-02
DAV:  21    -0.159189704977E+03   -0.66487E-05   -0.20287E-05  6704   0.274E-02    0.583E-03
DAV:  22    -0.159189709209E+03   -0.42328E-05   -0.37836E-06  4688   0.204E-02
   1 F= -.15918971E+03 E0= -.15918971E+03  d E =-.566439E-33  mag=    12.0000

O, as DFT relaxed it:
C2/m; a 5.628, b 3.272, c 4.215, α 90.0, β 121.6, γ 90.0
O 4i 0.521 0.500 0.156
O–O contacts of 1.21 Å.

The relaxation of O on the coarser k-mesh, printed by the script:
step  energy/eV  volume/Å³  force/(eV/Å)  pressure/GPa  cycles
   1    -11.602     37.096        1.6861          -3.3      19
   2   -11.6032     36.359        1.6812        -3.323      12
   3   -11.6108     32.084        1.4125         -2.62      13
   4  -11.61164     31.813        1.3278         3.004      12
   5  -11.62405     36.474        0.3525        -0.935      14
   6  -11.62739     34.811        0.1658        -0.515      12
   7  -11.62689     31.366        0.0635          0.44      13
   8  -11.63092     33.064        0.2554        -0.515      13
   9  -11.63252     32.194          0.31        -0.506      11
  10  -11.63317      32.34        0.2846         0.635      12
  11  -11.63546     32.888        0.1296        -0.302      12
  12  -11.63578     32.996        0.1049        -0.259      11
  13  -11.63597     33.188        0.0408        -0.013      12
  14  -11.63599     33.132        0.0681        -0.212      12
  15  -11.63602     33.067        0.0033        -0.077      12

VASP's OSZICAR for O, on the final 13×12×9 k-mesh:
       N       E                     dE             d eps       ncg     rms          rms(c)
DAV:   1     0.924235187546E+02    0.92424E+02   -0.59968E+03 53452   0.733E+02
DAV:   2    -0.907791549631E+01   -0.10150E+03   -0.86574E+02 66642   0.289E+02
DAV:   3    -0.157691580353E+02   -0.66912E+01   -0.65895E+01 77135   0.691E+01
DAV:   4    -0.158821616989E+02   -0.11300E+00   -0.11291E+00 70098   0.115E+01
DAV:   5    -0.158847937027E+02   -0.26320E-02   -0.26316E-02 74327   0.192E+00
DAV:   6    -0.158848735420E+02   -0.79839E-04   -0.79832E-04 71868   0.349E-01    0.607E+00
DAV:   7    -0.115517171239E+02    0.43332E+01   -0.76151E-01 62070   0.124E+01    0.411E+00
DAV:   8    -0.116418191329E+02   -0.90102E-01   -0.29687E-01 72993   0.553E+00    0.193E+00
DAV:   9    -0.116138669820E+02    0.27952E-01   -0.87754E-02 82262   0.281E+00    0.983E-01
DAV:  10    -0.116348087841E+02   -0.20942E-01   -0.29323E-02 63256   0.196E+00    0.320E-01
DAV:  11    -0.116356508221E+02   -0.84204E-03   -0.21245E-03 70067   0.524E-01    0.127E-01
DAV:  12    -0.116357506184E+02   -0.99796E-04   -0.32597E-04 62289   0.226E-01    0.687E-02
DAV:  13    -0.116358714025E+02   -0.12078E-03   -0.10593E-04 60684   0.107E-01    0.123E-02
DAV:  14    -0.116358758479E+02   -0.44454E-05   -0.63748E-06 76452   0.201E-02    0.783E-03
DAV:  15    -0.116358775286E+02   -0.16807E-05   -0.58867E-06 61994   0.245E-02    0.395E-03
DAV:  16    -0.116358774535E+02    0.75158E-07   -0.82432E-07 63200   0.829E-03
   1 F= -.11635877E+02 E0= -.11635877E+02  d E =-.857000E-19  mag=     2.0000

CaO, as DFT relaxed it:
Fm-3m; a 4.777, b 4.777, c 4.777, α 90.0, β 90.0, γ 90.0
Ca 4a 0.000 0.000 0.000
O 4b 0.500 0.000 0.000
Ca has 6 O at 2.39 Å.

The relaxation of CaO on the coarser k-mesh, printed by the script:
step  energy/eV  volume/Å³  force/(eV/Å)  pressure/GPa  cycles
   1    -24.029     27.598             0        -1.466       8
   2  -24.03056      27.25             0         0.041      10

VASP's OSZICAR for CaO, on the final 8×8×8 k-mesh:
       N       E                     dE             d eps       ncg     rms          rms(c)
DAV:   1    -0.240864513313E+02   -0.24086E+02   -0.12873E+00  2320   0.599E+00    0.151E+00
DAV:   2    -0.240338835320E+02    0.52568E-01   -0.37497E-01  2912   0.306E+00    0.105E+00
DAV:   3    -0.240309543032E+02    0.29292E-02   -0.92681E-03  2672   0.598E-01    0.353E-01
DAV:   4    -0.240305406448E+02    0.41366E-03   -0.12870E-03  2736   0.309E-01    0.766E-02
DAV:   5    -0.240305692727E+02   -0.28628E-04   -0.12691E-04  2800   0.535E-02    0.267E-02
DAV:   6    -0.240305780617E+02   -0.87890E-05   -0.19935E-05  2352   0.396E-02    0.663E-03
DAV:   7    -0.240305776642E+02    0.39751E-06   -0.89534E-07  2160   0.656E-03
   1 F= -.24030578E+02 E0= -.24030578E+02  d E =-.964138E-44

The lowest states of the two searches for Ca2GaBr3O2, in the potential:
group  atoms  Å³/atom  meV/atom
C2/c      32    23.10       0.0
Cmcm      16    23.41       0.8
P-1       32    22.66       1.0
Cmc21     16    26.72       1.8
P21/c     64    24.95       2.0
Pmn21     64    24.69       2.6
P21/c     64    21.59      18.5
P1        64    23.26      19.0
P-1       64    21.68      21.7
P1        64    23.30      23.8
P-1       16    20.58      24.0
C2/c      16    20.57      25.2

The lowest of them:
C2/c; a 15.395, b 12.394, c 10.835, α 90.0, β 134.3, γ 90.0
Ca 8f 0.111 0.777 0.735
Ca 8f 0.896 0.795 0.272
Ga 8f 0.951 0.010 0.077
Br 8f 0.265 0.972 0.143
Br 8f 0.870 0.672 0.482
Br 8f 0.133 0.679 0.495
O 8f 0.015 0.898 0.514
O 4e 0.500 0.591 0.750
O 4e 0.000 0.886 0.750
Ca has 9 neighbours at 2.27–3.65 Å (uncounted ones from 3.38); Ga has 7 neighbours at 1.91–3.17 Å (uncounted ones from 2.92, among them Ga); Br has 2 or 4 neighbours at 2.39–3.38 Å (uncounted ones from 3.35, among them O); O has 4 neighbours at 1.91–2.28 Å. The counts include contacts between metal atoms, which aren't bonds.

The lowest states of the two searches for Ca2GaBr3O3, in the potential:
group  atoms  Å³/atom  meV/atom
P-1       18    19.20       0.0
P1        54    19.09       3.8
P-1       18    19.07      10.6
P1        18    18.93      12.8
P1        18    18.93      12.8
P1        18    18.90      15.0
P1        36    21.26      16.4
P1        27    18.97      20.4
P21/m     18    19.40      21.1
C2/m      18    19.38      22.9
P1        18    20.88      23.2
P1        18    20.89      23.4

The lowest of them:
P-1; a 6.037, b 7.695, c 8.374, α 74.8, β 74.0, γ 70.2
Ca 2i 0.554 0.563 0.670
Ca 2i 0.507 0.078 0.687
Ga 2i 0.002 0.797 0.505
Br 2i 0.137 0.870 0.830
Br 2i 0.962 0.580 0.251
Br 2i 0.505 0.749 0.012
O 2i 0.950 0.966 0.666
O 2i 0.680 0.313 0.536
O 2i 0.687 0.825 0.542
Ca has 10 or 14 neighbours at 2.29–3.92 Å (uncounted ones from 3.43); Ga has 6 neighbours at 1.79–3.29 Å (uncounted ones from 3.06, among them Ga/Br); Br has 3 to 5 neighbours at 1.86–3.49 Å (uncounted ones from 3.06, among them Ga); O has 4 neighbours at 1.79–2.49 Å. The counts include contacts between metal atoms, which aren't bonds.

The lowest states of the two searches for Ca2GaBr3O4, in the potential:
group  atoms  Å³/atom  meV/atom
P21       20    18.74       0.0
P1        20    18.72      10.4
P1        20    18.45      11.1
P1        20    19.42      13.5
P1        20    19.11      15.4
P1        20    18.79      16.9
P1        20    19.92      39.0
P1        20    19.99      40.6
P1        20    20.88      43.1
Cc        20    19.94      44.0
P1        20    20.22      44.9
P1        20    20.50      46.5

The lowest of them:
P21; a 7.713, b 3.949, c 12.345, α 90.0, β 94.6, γ 90.0
Ca 2a 0.525 0.543 0.368
Ca 2a 0.868 0.018 0.918
Ga 2a 0.632 0.518 0.042
Br 2a 0.840 0.191 0.489
Br 2a 0.860 0.759 0.245
Br 2a 0.718 0.556 0.736
O 2a 0.344 0.047 0.799
O 2a 0.856 0.517 0.004
O 2a 0.383 0.540 0.538
O 2a 0.606 0.021 0.004
Ca has 4 O at 2.24–2.44 Å; Ga has 5 O at 1.83–2.05 Å; Br has 0 or 1 O at 1.83 Å.

The lowest states of the two searches for Ca2GaBr3O6, in the potential:
group  atoms  Å³/atom  meV/atom
P1        24    18.52       0.0
P1        48    17.50       6.9
P1        48    18.06       9.7
P-1       24    17.90      12.8
P1        48    17.89      13.1
P1        48    17.68      17.1
P-1       24    17.89      20.3
P1        48    17.64      21.0
P1        48    17.73      21.8
P1        48    17.62      23.4
P1        24    17.34      25.4
P1        24    18.10      27.4

The lowest of them:
P1; a 5.145, b 9.294, c 9.328, α 94.2, β 90.7, γ 91.9
Ca 0.307 0.280 0.462
Ca 0.281 0.980 0.175
Ca 0.680 0.021 0.776
Ca 0.675 0.696 0.509
Ga 0.245 0.947 0.512
Ga 0.739 0.026 0.433
Br 0.180 0.109 0.914
Br 0.723 0.728 0.069
Br 0.162 0.564 0.392
Br 0.754 0.280 0.181
Br 0.176 0.728 0.776
Br 0.821 0.391 0.721
O 0.566 0.161 0.290
O 0.069 0.069 0.373
O 0.492 0.096 0.570
O 0.003 0.777 0.146
O 0.612 0.883 0.013
O 0.492 0.875 0.369
O 0.909 0.908 0.571
O 0.406 0.823 0.666
O 0.611 0.457 0.604
O 0.970 0.269 0.619
O 0.790 0.628 0.924
O 0.644 0.296 0.824
Ca has 4 or 5 O at 2.27–2.66 Å; Ga has 5 O at 1.84–2.10 Å; Br has 0 to 3 O at 1.62–1.83 Å.

The lowest states of the two searches for Ca2GaBr3O8, in the potential:
group  atoms  Å³/atom  meV/atom
P1        28    15.51       0.0
P1        28    15.51       2.7
P1        28    15.34       5.3
P1        56    15.54       5.4
P1        14    14.40       5.7
P1        28    15.48       5.7
P1        56    15.49       6.1
P1        14    14.35      10.0
P1        56    18.48      11.7
P1        14    14.71      13.7
P-1       56    16.67      15.0
P1        56    17.25      15.6

The lowest of them:
P1; a 6.379, b 7.724, c 10.060, α 72.3, β 72.8, γ 70.3
Ca 0.667 0.059 0.305
Ca 0.752 0.185 0.591
Ca 0.662 0.569 0.306
Ca 0.745 0.673 0.594
Ga 0.212 0.407 0.421
Ga 0.185 0.839 0.498
Br 0.311 0.480 0.727
Br 0.755 0.836 0.911
Br 0.162 0.775 0.142
Br 0.295 0.970 0.741
Br 0.753 0.335 0.932
Br 0.147 0.312 0.130
O 0.275 0.645 0.293
O 0.162 0.578 0.580
O 0.798 0.687 0.813
O 0.898 0.932 0.468
O 0.501 0.299 0.440
O 0.871 0.302 0.208
O 0.778 0.114 0.024
O 0.583 0.030 0.834
O 0.285 0.246 0.271
O 0.087 0.959 0.656
O 0.824 0.333 0.759
O 0.910 0.437 0.465
O 0.487 0.810 0.436
O 0.882 0.786 0.207
O 0.594 0.752 0.062
O 0.477 0.436 0.958
Ca has 6 or 7 O at 2.30–2.63 Å; Ga has 4 O at 1.79–2.09 Å; Br has 1 to 3 O at 1.64–1.82 Å.

The lowest states of the two searches for CaGaBrO2, in the potential:
group  atoms  Å³/atom  meV/atom
C2/m      10    16.77       0.0
C2/m      10    16.77       0.0
Cmc21     20    16.41       4.9
C2/m      20    16.45       4.9
C2/m      10    16.03      11.1
C2/m      10    16.02      11.1
P21/m     20    16.20      27.0
P21/m     20    16.20      27.0
C2/m      20    16.27      27.5
P21       20    16.85      33.7
P21       20    16.84      33.7
P-1       20    17.01      35.4

The lowest of them:
C2/m; a 9.996, b 3.809, c 9.034, α 90.0, β 102.8, γ 90.0
Ca 4i 0.894 0.500 0.720
Ga 4i 0.638 0.500 0.999
Br 4i 0.838 0.500 0.374
O 4i 0.687 0.000 0.051
O 4i 0.976 0.000 0.849
Ca has 3 O at 2.28–2.38 Å; Ga has 5 O at 1.87–2.00 Å.

The lowest states of the two searches for Ca3GaBr3O3, in the potential:
group  atoms  Å³/atom  meV/atom
P21/m     20    21.65       0.0
P21/m     20    21.63       0.0
Pm        20    20.93      13.5
Pm        20    20.94      13.5
P-1       40    20.52      14.7
P-1       40    20.52      14.7
P21/m     20    20.45      14.8
P21/m     20    20.45      14.8
Cm        40    22.60      16.8
Pm        20    22.58      16.9
P1        20    21.12      17.2
P1        20    21.12      17.3

The lowest of them:
P21/m; a 9.381, b 4.115, c 11.621, α 90.0, β 105.2, γ 90.0
Ca 2e 0.129 0.250 0.894
Ca 2e 0.756 0.250 0.329
Ca 2e 0.283 0.250 0.409
Ga 2e 0.022 0.750 0.419
Br 2e 0.107 0.250 0.146
Br 2e 0.510 0.750 0.344
Br 2e 0.661 0.250 0.063
O 2e 0.978 0.750 0.571
O 2e 0.775 0.250 0.539
O 2e 0.859 0.750 0.292
Ca has 8 to 16 neighbours at 2.19–4.11 Å (uncounted ones from 3.54); Ga has 10 neighbours at 1.83–3.22 Å (uncounted ones from 2.88, among them Ga); Br has 3 to 5 neighbours at 2.80–3.19 Å; O has 4 or 5 neighbours at 1.83–2.52 Å. The counts include contacts between metal atoms, which aren't bonds.

The lowest states of the two searches for Ca3Ga2Br4O4, in the potential:
group  atoms  Å³/atom  meV/atom
P-1       26    19.66       0.0
P-1       26    20.37       6.1
P1        26    19.83      11.7
C2/m      26    19.89      15.7
P1        26    20.42      17.1
C2        26    21.35      18.3
P1        52    21.90      71.9
P-1       52    21.44      72.4
P1        52    21.16      74.8
P1        52    21.30      75.2
P1        52    21.68      76.0
P1        52    21.18      76.0

The lowest of them:
P-1; a 5.395, b 7.580, c 13.515, α 90.5, β 98.2, γ 110.6
Ca 2i 0.183 0.550 0.687
Ca 2i 0.192 0.782 0.073
Ca 2i 0.830 0.956 0.318
Ga 2i 0.277 0.817 0.498
Ga 2i 0.726 0.680 0.501
Br 2i 0.372 0.598 0.255
Br 2i 0.631 0.921 0.748
Br 2i 0.752 0.444 0.089
Br 2i 0.232 0.055 0.913
O 2i 0.634 0.908 0.468
O 2i 0.375 0.594 0.536
O 2i 0.970 0.244 0.401
O 2i 0.028 0.261 0.599
Ca has 7 or 11 neighbours at 2.27–3.81 Å (uncounted ones from 3.59); Ga has 8 neighbours at 1.87–3.26 Å (uncounted ones from 2.95); Br has 3 or 4 neighbours at 2.85–3.10 Å; O has 4 neighbours at 1.87–2.39 Å. The counts include contacts between metal atoms, which aren't bonds.

The lowest states of the two searches for Ca2GaBrO3, in the potential:
group  atoms  Å³/atom  meV/atom
R32       21    17.05       0.0
P-62m     21    17.05       0.5
P21/m     56    16.84       0.7
C2        28    16.85       2.6
Pmc21     28    16.85       2.6
Pmc21     28    16.84       2.6
Cm        28    16.73       8.7
P21       42    16.71      14.9
P-1       14    16.51      18.1
P-1       14    16.50      18.1
P21/c     28    16.66      23.0
P21/c     28    16.38      23.1

The lowest of them:
R32; a 6.792, b 6.792, c 26.896, α 90.0, β 90.0, γ 120.0
Ca 18f 0.333 0.999 0.080
Ga 9e 0.613 0.947 0.167
Br 3a 0.000 0.000 0.000
Br 6c 0.333 0.667 0.002
O 18f 0.334 0.318 0.101
O 9e 0.605 0.667 0.167
Ca has 4 O at 2.23–2.38 Å; Ga has 4 O at 1.83–1.87 Å.

The lowest states of the two searches for CaGaBrO4, in the potential:
group  atoms  Å³/atom  meV/atom
P21       28    14.30       0.0
P-1       28    14.40       4.4
P1        28    14.56      10.9
P1        28    14.31      13.4
P1        56    14.38      15.9
P1        28    14.45      16.2
P1        28    16.80      37.5
P1        56    16.98      37.6
P1        28    17.30      38.2
P1        28    17.11      38.3
P1        28    17.34      38.6
P1        42    17.06      45.6

The lowest of them:
P21; a 5.045, b 6.152, c 12.916, α 90.0, β 92.3, γ 90.0
Ca 2a 0.001 0.851 0.265
Ca 2a 0.539 0.808 0.695
Ga 2a 0.001 0.064 0.505
Ga 2a 0.432 0.816 0.438
Br 2a 0.050 0.917 0.884
Br 2a 0.582 0.994 0.082
O 2a 0.833 0.117 0.879
O 2a 0.566 0.972 0.222
O 2a 0.099 0.220 0.183
O 2a 0.273 0.012 0.806
O 2a 0.227 0.810 0.559
O 2a 0.240 0.054 0.391
O 2a 0.789 0.819 0.431
O 2a 0.761 0.088 0.621
Ca has 6 or 7 O at 2.24–2.65 Å; Ga has 4 or 6 O at 1.81–2.07 Å; Br has 1 or 3 O at 1.64–1.82 Å.

The lowest states of the two searches for CaBr2O, in the potential:
group  atoms  Å³/atom  meV/atom
P-1        8    24.85       0.0
P-1        8    24.84       0.0
P21/c     16    24.80       0.1
P21/c     16    24.80       0.1
P1        24    25.00       0.9
P1        16    24.74       3.0
P-1       24    24.68       3.7
P1        16    24.67       4.0
C2/c      16    24.59       5.5
C2/c      16    24.60       5.5
C2        24    24.61       5.6
C2         8    24.63       5.8

The lowest of them:
P-1; a 3.964, b 6.871, c 7.734, α 73.3, β 80.5, γ 89.6
Ca 2i 0.263 0.729 0.476
Br 2i 0.229 0.299 0.872
Br 2i 0.313 0.162 0.283
O 2i 0.801 0.620 0.374
Ca has 11 neighbours at 2.32–3.96 Å (uncounted ones from 3.58); Br has 2 or 3 neighbours at 1.85–3.14 Å (uncounted ones from 3.11, among them Br); O has 4 neighbours at 1.85–2.34 Å. Ca's count includes Ca–Ca contacts, which aren't bonds.

The lowest states of the two searches for CaBr2O6, in the potential:
group  atoms  Å³/atom  meV/atom
P1        18    23.37       0.0
P-1       18    23.36       0.0
P1        18    23.37       0.0
P1        54    23.42       0.1
P1        18    23.54       0.2
P1        36    23.56       0.2
P1        18    23.47       0.3
P1        18    23.50       0.3
P1        18    23.47       0.3
P1        36    23.70       0.4
P1        18    23.52       0.4
P1        18    23.50       0.4

The lowest of them:
P1; a 4.207, b 7.283, c 13.752, α 88.1, β 87.1, γ 89.8
Ca 0.784 0.254 0.002
Ca 0.285 0.754 0.005
Br 0.302 0.429 0.889
Br 0.266 0.082 0.117
Br 0.804 0.926 0.890
Br 0.768 0.579 0.118
O 0.602 0.690 0.668
O 0.380 0.794 0.680
O 0.157 0.512 0.526
O 0.919 0.494 0.481
O 0.500 0.771 0.355
O 0.245 0.754 0.319
O 0.832 0.253 0.689
O 0.577 0.237 0.653
O 0.930 0.950 0.509
O 0.146 0.058 0.498
O 0.697 0.215 0.327
O 0.473 0.317 0.339
O–O contacts of 1.21 Å.
